# Self-consistent phonons for S2: CaNi5Sn3

Its self-consistent runs, the preliminary ones and those for corrections included. Energies and band edges depend on the cutoff and k-points, and different programs and functionals share no zero
| Program | Functional | Cutoff (eV) | Cell | Å³/atom | k-points | Energy (eV) | Pressure (GPa) | Largest force (eV/Å) |
| --- | --- | --- | --- | --- | --- | --- | --- | --- |
| Our DFT code | r2scan+rvv10 | 500 | Ca2Ni10Sn6 | 16.606 | 12 | −98310.53541 | −0.124 | 0.0175 |
| Our DFT code | r2scan+rvv10 | 500 | Ca2Ni10Sn6 | 16.583 | 36 | −98310.55911 | −0.001 | 0.0009 |
| Our DFT code | r2scan+rvv10 | 500 | Ca2Ni10Sn6 | 16.583 | 63 | −98310.56388 | 0.001 | 0.0091 |
| Our DFT code | r2scan+rvv10 | 500 | Ca2Ni10Sn6 | 16.583 | 45 | −98310.56132 | 0.017 | 0.0158 |
| Our DFT code | r2scan+rvv10 | 500 | Ca4Ni20Sn12 | 16.784 | 23 | −196619.46102 | −0.090 | 1.7538 |
| Our DFT code | r2scan+rvv10 | 500 | Ca4Ni20Sn12 | 16.784 | 23 | −196619.57183 | 0.241 | 1.4526 |
| Our DFT code | r2scan+rvv10 | 500 | Ca4Ni20Sn12 | 16.784 | 23 | −196619.55620 | −0.450 | 1.7058 |
| Our DFT code | r2scan+rvv10 | 500 | Ca4Ni20Sn12 | 16.784 | 23 | −196619.54732 | −0.763 | 1.4710 |
| Our DFT code | r2scan+rvv10 | 500 | Ca4Ni20Sn12 | 16.784 | 23 | −196619.89317 | −0.559 | 1.6906 |
| Our DFT code | r2scan+rvv10 | 500 | Ca4Ni20Sn12 | 16.784 | 23 | −196619.54009 | 0.118 | 2.1023 |
| Our DFT code | r2scan+rvv10 | 500 | Ca4Ni20Sn12 | 16.784 | 23 | −196619.46448 | 0.233 | 1.8786 |
| Our DFT code | r2scan+rvv10 | 500 | Ca4Ni20Sn12 | 16.784 | 23 | −196619.53786 | −0.186 | 1.6295 |
| Our DFT code | r2scan+rvv10 | 500 | Ca4Ni20Sn12 | 16.784 | 23 | −196619.46614 | −0.703 | 1.4618 |
| Our DFT code | r2scan+rvv10 | 500 | Ca4Ni20Sn12 | 16.784 | 23 | −196619.53252 | −0.204 | 1.5835 |
| Our DFT code | r2scan+rvv10 | 500 | Ca4Ni20Sn12 | 16.784 | 23 | −196619.74480 | −0.485 | 1.8678 |
| Our DFT code | r2scan+rvv10 | 500 | Ca4Ni20Sn12 | 16.784 | 23 | −196619.71041 | −0.349 | 1.4304 |
| Our DFT code | r2scan+rvv10 | 500 | Ca4Ni20Sn12 | 16.784 | 23 | −196619.91733 | −0.375 | 1.4418 |
| Our DFT code | r2scan+rvv10 | 500 | Ca4Ni20Sn12 | 16.784 | 23 | −196619.85513 | −0.164 | 1.6758 |
